# Phonons of S26 in DFT: AgB3PbF12

Calculated with VASP (r²SCAN+rVV10) and phonopy.

## The displacements

| Run | Atom | Displacement (Å) | Energy above the undisplaced cell (meV) | Restoring force over displacement (eV/Å²) | Electronic steps |
| --- | --- | --- | --- | --- | --- |
| 1 | B 1 | −0.0099 0.0174 0.0000 | 6.52 | 31.056 | 9 |
| 2 | B 1 | −0.0032 −0.0071 −0.0184 | 6.73 | 34.013 | 9 |
| 3 | B 1 | −0.0165 −0.0113 −0.0000 | 7.23 | 35.813 | 9 |
| 4 | B 3 | −0.0099 0.0174 0.0000 | 6.86 | 33.842 | 9 |
| 5 | B 3 | −0.0032 −0.0071 −0.0184 | 7.24 | 36.616 | 9 |
| 6 | B 3 | −0.0165 −0.0113 −0.0000 | 6.95 | 34.571 | 9 |
| 7 | B 5 | −0.0099 0.0174 0.0000 | 6.85 | 33.519 | 9 |
| 8 | B 5 | −0.0032 −0.0071 −0.0184 | 6.97 | 34.827 | 9 |
| 9 | B 5 | −0.0165 −0.0113 −0.0000 | 7.03 | 34.967 | 9 |
| 10 | F 13 | −0.0099 0.0174 0.0000 | 3.31 | 14.390 | 9 |
| 11 | F 13 | −0.0032 −0.0071 −0.0184 | 1.91 | 11.336 | 9 |
| 12 | F 13 | −0.0165 −0.0113 −0.0000 | 2.82 | 14.255 | 9 |
| 13 | F 15 | −0.0099 0.0174 0.0000 | 2.16 | 8.614 | 9 |
| 14 | F 15 | −0.0032 −0.0071 −0.0184 | 3.30 | 16.876 | 9 |
| 15 | F 15 | −0.0165 −0.0113 −0.0000 | 3.44 | 18.068 | 9 |
| 16 | F 17 | −0.0099 0.0174 0.0000 | 3.77 | 19.078 | 9 |
| 17 | F 17 | −0.0032 −0.0071 −0.0184 | 3.93 | 19.817 | 9 |
| 18 | F 17 | −0.0165 −0.0113 −0.0000 | 1.58 | 7.792 | 9 |
| 19 | F 19 | −0.0099 0.0174 0.0000 | 3.16 | 14.365 | 9 |
| 20 | F 19 | −0.0032 −0.0071 −0.0184 | 2.98 | 14.707 | 9 |
| 21 | F 19 | −0.0165 −0.0113 −0.0000 | 2.73 | 14.135 | 9 |
| 22 | F 21 | −0.0099 0.0174 0.0000 | 1.90 | 8.660 | 9 |
| 23 | F 21 | −0.0032 −0.0071 −0.0184 | 1.70 | 9.065 | 9 |
| 24 | F 21 | −0.0165 −0.0113 −0.0000 | 3.15 | 18.109 | 9 |
| 25 | F 25 | −0.0099 0.0174 0.0000 | 2.88 | 15.502 | 9 |
| 26 | F 25 | −0.0032 −0.0071 −0.0184 | 3.91 | 18.842 | 9 |
| 27 | F 25 | −0.0165 −0.0113 −0.0000 | 2.29 | 10.105 | 9 |
| 28 | F 27 | −0.0099 0.0174 0.0000 | 3.56 | 19.107 | 9 |
| 29 | F 27 | −0.0032 −0.0071 −0.0184 | 1.67 | 8.116 | 9 |
| 30 | F 27 | −0.0165 −0.0113 −0.0000 | 1.72 | 7.833 | 9 |
| 31 | F 29 | −0.0099 0.0174 0.0000 | 2.96 | 13.638 | 9 |
| 32 | F 29 | −0.0032 −0.0071 −0.0184 | 3.48 | 18.275 | 9 |
| 33 | F 29 | −0.0165 −0.0113 −0.0000 | 2.23 | 12.928 | 9 |
| 34 | F 37 | −0.0099 0.0174 0.0000 | 2.92 | 15.380 | 9 |
| 35 | F 37 | −0.0032 −0.0071 −0.0184 | 1.55 | 7.583 | 9 |
| 36 | F 37 | −0.0165 −0.0113 −0.0000 | 2.12 | 9.952 | 9 |
| 37 | F 39 | −0.0099 0.0174 0.0000 | 1.45 | 6.714 | 9 |
| 38 | F 39 | −0.0032 −0.0071 −0.0184 | 1.67 | 8.840 | 9 |
| 39 | F 39 | −0.0165 −0.0113 −0.0000 | 4.24 | 21.331 | 9 |
| 40 | F 41 | −0.0099 0.0174 0.0000 | 2.94 | 13.501 | 9 |
| 41 | F 41 | −0.0032 −0.0071 −0.0184 | 1.60 | 7.914 | 9 |
| 42 | F 41 | −0.0165 −0.0113 −0.0000 | 2.18 | 12.965 | 9 |
| 43 | F 45 | −0.0099 0.0174 0.0000 | 1.54 | 6.530 | 9 |
| 44 | F 45 | −0.0032 −0.0071 −0.0184 | 3.80 | 18.912 | 9 |
| 45 | F 45 | −0.0165 −0.0113 −0.0000 | 4.10 | 21.401 | 9 |
| 46 | Ag 61 | −0.0099 0.0174 0.0000 | 0.11 | 0.893 | 9 |
| 47 | Ag 61 | −0.0032 −0.0071 −0.0184 | 1.28 | 6.084 | 9 |
| 48 | Ag 61 | −0.0165 −0.0113 −0.0000 | 0.59 | 2.745 | 9 |
| 49 | Pb 65 | −0.0099 0.0174 0.0000 | 0.56 | 3.096 | 9 |
| 50 | Pb 65 | −0.0032 −0.0071 −0.0184 | 0.83 | 3.942 | 9 |
| 51 | Pb 65 | −0.0165 −0.0113 −0.0000 | 0.93 | 4.843 | 9 |
| 52 | B 1 | 0.0099 −0.0174 −0.0000 | 5.91 | 31.065 | 9 |
| 53 | B 1 | 0.0032 0.0071 0.0184 | 7.01 | 34.696 | 9 |
| 54 | B 1 | 0.0165 0.0113 0.0000 | 7.09 | 35.833 | 9 |
| 55 | B 3 | 0.0099 −0.0174 −0.0000 | 6.67 | 33.846 | 9 |
| 56 | B 3 | 0.0032 0.0071 0.0184 | 7.37 | 36.449 | 9 |
| 57 | B 3 | 0.0165 0.0113 0.0000 | 6.87 | 34.578 | 9 |
| 58 | B 5 | 0.0099 −0.0174 −0.0000 | 6.56 | 33.516 | 9 |
| 59 | B 5 | 0.0032 0.0071 0.0184 | 6.72 | 33.659 | 9 |
| 60 | B 5 | 0.0165 0.0113 0.0000 | 6.95 | 34.964 | 9 |
| 61 | F 13 | 0.0099 −0.0174 −0.0000 | 2.35 | 13.954 | 9 |
| 62 | F 13 | 0.0032 0.0071 0.0184 | 2.66 | 11.424 | 9 |
| 63 | F 13 | 0.0165 0.0113 0.0000 | 2.81 | 13.899 | 9 |
| 64 | F 15 | 0.0099 −0.0174 −0.0000 | 1.32 | 8.736 | 9 |
| 65 | F 15 | 0.0032 0.0071 0.0184 | 3.27 | 16.013 | 9 |
| 66 | F 15 | 0.0165 0.0113 0.0000 | 3.57 | 17.002 | 9 |
| 67 | F 17 | 0.0099 −0.0174 −0.0000 | 4.17 | 20.629 | 9 |
| 68 | F 17 | 0.0032 0.0071 0.0184 | 3.71 | 18.373 | 9 |
| 69 | F 17 | 0.0165 0.0113 0.0000 | 1.56 | 7.868 | 9 |
| 70 | F 19 | 0.0099 −0.0174 −0.0000 | 2.49 | 13.887 | 9 |
| 71 | F 19 | 0.0032 0.0071 0.0184 | 2.80 | 14.245 | 9 |
| 72 | F 19 | 0.0165 0.0113 0.0000 | 2.81 | 13.742 | 9 |
| 73 | F 21 | 0.0099 −0.0174 −0.0000 | 1.55 | 8.646 | 9 |
| 74 | F 21 | 0.0032 0.0071 0.0184 | 1.94 | 9.163 | 9 |
| 75 | F 21 | 0.0165 0.0113 0.0000 | 3.87 | 17.029 | 9 |
| 76 | F 25 | 0.0099 −0.0174 −0.0000 | 3.50 | 16.404 | 9 |
| 77 | F 25 | 0.0032 0.0071 0.0184 | 3.30 | 17.237 | 9 |
| 78 | F 25 | 0.0165 0.0113 0.0000 | 1.70 | 9.798 | 9 |
| 79 | F 27 | 0.0099 −0.0174 −0.0000 | 4.38 | 20.588 | 9 |
| 80 | F 27 | 0.0032 0.0071 0.0184 | 1.54 | 7.955 | 9 |
| 81 | F 27 | 0.0165 0.0113 0.0000 | 1.44 | 7.932 | 9 |
| 82 | F 29 | 0.0099 −0.0174 −0.0000 | 2.39 | 13.110 | 9 |
| 83 | F 29 | 0.0032 0.0071 0.0184 | 4.17 | 20.027 | 9 |
| 84 | F 29 | 0.0165 0.0113 0.0000 | 3.03 | 13.467 | 9 |
| 85 | F 37 | 0.0099 −0.0174 −0.0000 | 3.42 | 16.323 | 9 |
| 86 | F 37 | 0.0032 0.0071 0.0184 | 1.48 | 7.566 | 9 |
| 87 | F 37 | 0.0165 0.0113 0.0000 | 1.83 | 9.890 | 9 |
| 88 | F 39 | 0.0099 −0.0174 −0.0000 | 1.26 | 6.792 | 9 |
| 89 | F 39 | 0.0032 0.0071 0.0184 | 1.83 | 8.651 | 9 |
| 90 | F 39 | 0.0165 0.0113 0.0000 | 3.97 | 19.741 | 9 |
| 91 | F 41 | 0.0099 −0.0174 −0.0000 | 2.40 | 13.153 | 9 |
| 92 | F 41 | 0.0032 0.0071 0.0184 | 1.60 | 8.094 | 9 |
| 93 | F 41 | 0.0165 0.0113 0.0000 | 3.11 | 13.488 | 9 |
| 94 | F 45 | 0.0099 −0.0174 −0.0000 | 1.11 | 6.754 | 9 |
| 95 | F 45 | 0.0032 0.0071 0.0184 | 3.53 | 17.774 | 9 |
| 96 | F 45 | 0.0165 0.0113 0.0000 | 4.14 | 19.853 | 9 |
| 97 | Ag 61 | 0.0099 −0.0174 −0.0000 | 0.25 | 0.937 | 9 |
| 98 | Ag 61 | 0.0032 0.0071 0.0184 | 1.14 | 6.089 | 9 |
| 99 | Ag 61 | 0.0165 0.0113 0.0000 | 0.53 | 2.769 | 9 |
| 100 | Pb 65 | 0.0099 −0.0174 −0.0000 | 0.68 | 3.079 | 9 |
| 101 | Pb 65 | 0.0032 0.0071 0.0184 | 0.74 | 3.919 | 9 |
| 102 | Pb 65 | 0.0165 0.0113 0.0000 | 1.00 | 4.836 | 9 |

## The run that the report quotes

```
DAV:   3    -0.711996345249E+03    0.87612E-02   -0.23687E-01  8248   0.202E+00    0.640E-01
DAV:   4    -0.711993300030E+03    0.30452E-02   -0.18244E-02  8528   0.789E-01    0.362E-01
DAV:   5    -0.711992957347E+03    0.34268E-03   -0.91200E-03  8000   0.472E-01    0.823E-02
DAV:   6    -0.711992904996E+03    0.52350E-04   -0.60565E-04  8520   0.161E-01    0.397E-02
DAV:   7    -0.711992936986E+03   -0.31989E-04   -0.21984E-04  9344   0.652E-02    0.169E-02
DAV:   8    -0.711992942599E+03   -0.56135E-05   -0.23439E-05  6720   0.342E-02    0.479E-03
DAV:   9    -0.711992942353E+03    0.24587E-06   -0.51988E-06  4360   0.120E-02
   1 F= -.71199294E+03 E0= -.71199294E+03  d E =-.635815E-73
```

```
  FREE ENERGIE OF THE ION-ELECTRON SYSTEM (eV)
  ---------------------------------------------------
  free  energy   TOTEN  =      -711.99294235 eV

  energy  without entropy=     -711.99294235  energy(sigma->0) =     -711.99294235
 POSITION                                       TOTAL-FORCE (eV/Angst)
 -----------------------------------------------------------------------------------
     -7.37805     -5.06252     -4.89997         0.009541     -0.025885     -0.007459
     -4.35086      1.62413     -4.89466         0.008155     -0.003899      0.005174
    -12.67104     -1.78771     -6.81352         0.100400      0.246018      0.678107
     -5.86664     -1.71536     -6.79126         0.002598     -0.003622     -0.001970
     -5.86176     -1.72075     -0.66274         0.013410     -0.000524      0.002423
    -12.66292     -1.78600     -0.66659        -0.005305     -0.013464     -0.009971
     -7.74869      1.59198     -3.77471        -0.008615      0.010624     -0.002125
    -10.77588     -5.09467     -3.78001        -0.014535      0.011639     -0.006933
     -2.45894     -1.68993     -1.87957        -0.000477      0.003758     -0.000707
     -9.26010     -1.75518     -1.88341        -0.008237     -0.001551     -0.014963
     -9.26498     -1.74979     -8.01193         0.005298      0.010104      0.014102
     -2.46382     -1.68454     -8.00809        -0.023558      0.004586      0.009426
     -6.62602      1.33016     -0.11094         0.010829     -0.019677     -0.015712
     -9.65321     -5.35649     -0.11624         0.026763     -0.020867     -0.016420
     -6.61665      1.63709     -2.97597         0.005815     -0.021165      0.004650
     -9.64384     -5.04957     -2.98127         0.012381     -0.020304      0.010149
     -2.74306     -0.58404     -1.05873        -0.003950      0.004400      0.000131
     -9.54422     -0.64929     -1.06258        -0.005893      0.010054      0.006548
     -6.27480     -5.31647     -8.55835         0.004353     -0.014269      0.006071
    -13.07596     -5.38172     -8.56219         0.012778     -0.009411      0.013199
     -6.23513     -5.01599     -5.68626        -0.011882     -0.015295      0.004800
     -3.20793      1.67066     -5.68096        -0.008848     -0.017791     -0.001637
    -12.38368     -2.88650     -7.61594         0.023213     -0.190442     -0.194685
     -5.58252     -2.82125     -7.61210         0.003796     -0.003643      0.000646
     -7.42797     -3.92634     -4.04071         0.005399      0.019996      0.010385
     -4.40078      2.76032     -4.03541         0.003584      0.010850      0.002716
     -9.17921     -7.30116     -7.62153        -0.024379      0.040231     -0.126196
     -6.15202     -0.61451     -7.61622        -0.001896      0.017048     -0.003245
     -6.12283     -2.82343     -1.53163        -0.010765     -0.022865     -0.004586
     -3.09564      3.86323     -1.52633        -0.006462     -0.015221      0.001282
     -7.69877      0.45580     -4.63396        -0.004251     -0.015801     -0.001742
    -10.72596     -6.23086     -4.63927        -0.006902     -0.013026     -0.003923
     -5.94753      3.83062     -1.05315         0.002172     -0.017242      0.003809
     -8.97472     -2.85603     -1.05845         0.004124     -0.019500      0.007572
     -9.00391     -0.64711     -7.14304         0.009933      0.016703     -0.002366
    -12.03110     -7.33377     -7.14834         0.010523      0.021269     -0.000955
     -4.01746     -3.88927     -4.63225         0.000098      0.011060     -0.002147
    -10.81862     -3.95452     -4.63610         0.002300      0.004937     -0.002634
     -1.36992     -1.39103     -2.70169         0.001296     -0.003926     -0.001890
     -8.17109     -1.45628     -2.70553         0.004162     -0.003431      0.000003
     -2.72582     -2.78202     -7.13380        -0.009327     -0.017019      0.007099
     -9.52698     -2.84727     -7.13764        -0.013435     -0.025341      0.004448
    -11.10928      0.41873     -4.04242         0.001230     -0.002196      0.010865
     -4.30812      0.48398     -4.03858        -0.000496     -0.012464      0.002353
    -11.57604     -1.47851     -5.97776        -0.151913     -0.086824     -0.159986
     -4.77488     -1.41326     -5.97391         0.001788     -0.012787      0.008442
    -12.40092     -0.68852     -1.54088         0.013854      0.023976     -0.005888
     -5.59976     -0.62327     -1.53703         0.009245      0.017530     -0.011481
     -8.85194      1.84593     -0.11633        -0.019943      0.011561     -0.012301
     -2.05077      1.91118     -0.11248        -0.001896      0.013844     -0.007213
     -8.89161      1.54545     -2.98841         0.009283      0.018023     -0.000725
    -11.91880     -5.14120     -2.99371         0.012591      0.017385     -0.002413
     -3.55070     -1.99203     -2.69692        -0.003226      0.012641     -0.008118
    -10.35186     -2.05728     -2.70076         0.005111      0.014430      0.001032
     -8.50071     -4.80070     -8.56373        -0.017729      0.016865      0.016419
     -5.47352      1.88595     -8.55843        -0.010098      0.020945      0.015206
     -8.51009     -5.10763     -5.69870        -0.009642      0.025307     -0.006233
     -5.48290      1.57903     -5.69340        -0.006574      0.020001     -0.005596
    -13.75681     -2.07951     -5.97299         0.047140     -0.005976     -0.120899
     -6.95565     -2.01426     -5.96914        -0.003024      0.003745      0.005038
     -5.85653     -1.74172     -3.76491         0.000106      0.003874      0.002431
    -12.65769     -1.80697     -3.76875         0.004875      0.006167     -0.039823
     -9.27021     -1.72882     -4.90976        -0.018135     -0.000879     -0.011831
     -2.46905     -1.66357     -4.90592         0.009638     -0.004386     -0.005438
     -7.37430     -5.06846     -1.53294        -0.004075      0.009167     -0.054794
     -4.34711      1.61819     -1.52764        -0.002449      0.003621     -0.001960
     -7.75244      1.59792     -7.14174        -0.000134     -0.004447      0.000891
    -10.77963     -5.08873     -7.14704         0.020268     -0.017222      0.021552
 -----------------------------------------------------------------------------------
    total drift:                                0.000149     -0.000055     -0.000328
```

## Frequencies at the wave vectors that the supercell holds, in THz

(0.500, 0.500, 0.000): 0.85 0.90 1.13 1.22 1.45 1.48 1.64 1.86 1.89 2.01 2.07 2.12 2.25 2.36 2.44 2.49 2.57 2.68 2.75 2.82 3.02 3.13 3.14 3.23 3.41 3.52 3.53 3.62 3.76 3.79 3.98 4.01 4.09 4.23 4.30 4.32 4.43 4.58 4.59 4.65 4.87 4.98 5.15 5.28 5.43 5.55 6.00 6.36 10.21 10.23 10.25 10.48 10.48 10.95 11.00 11.05 11.18 11.25 11.38 11.46 14.91 14.91 15.08 15.16 15.21 15.24 15.31 15.31 15.42 15.43 15.52 15.55 15.80 15.81 15.84 16.08 16.16 16.20 22.71 22.71 22.92 23.07 23.15 23.27 27.57 27.71 28.04 28.05 29.78 30.25 30.26 30.38 31.03 31.04 31.23 31.53 31.98 32.12 32.71 32.91 34.47 35.53

Further known sources of error: the phonons' missing dipole–dipole term.
